# A search for the easiest sulfiding for S1: TiRe6Si2O18

Its self-consistent runs, the preliminary ones and those for corrections included. Energies and band edges depend on the cutoff and k-points, and different programs and functionals share no zero
| Program | Functional | Cutoff (eV) | Cell | Å³/atom | k-points | Energy (eV) | Pressure (GPa) | Largest force (eV/Å) |
| --- | --- | --- | --- | --- | --- | --- | --- | --- |
| VASP | r2scan+rvv10 (spin) | 500 | Re4O8 | 10.384 | 12 | −281.70602 |  | 0.0788 |
| VASP | r2scan+rvv10 | 600 | Re4O8 | 10.298 | 20 | −281.79584 | 0.060 | 0.0034 |
| VASP | r2scan+rvv10 (spin) | 500 | Re4O8 | 10.298 | 30 | −281.78414 |  | 0.0148 |
| VASP | r2scan+rvv10 | 500 | Re4O8 | 10.298 | 30 | −281.78414 |  | 0.0146 |
| VASP | r2scan+rvv10 (spin) | 500 | Re4O8 | 10.298 | 30 | −281.78413 |  | 0.0146 |
| VASP | r2scan+rvv10 (spin) | 500 | Re4O8 | 10.298 | 30 | −281.87657 |  | 0.1856 |
| VASP | r2scan+rvv10 (spin) | 500 | Re8O16 | 10.298 | 20 | −563.55415 |  | 0.0157 |
| VASP | r2scan+rvv10 | 500 | Re4O8 | 10.298 | 32 | −281.77643 |  | 0.0156 |
| VASP | r2scan+rvv10 (spin) | 500 | Re8O16 | 10.298 | 18 | −563.56925 |  | 0.0138 |
| VASP | r2scan+rvv10 (spin) | 600 | Re4O8 | 10.349 | 12 | −281.90241 | −0.031 | 0.0061 |
| VASP | r2scan+rvv10 (spin) | 600 | Re4O8 | 10.349 | 39 | −281.91360 | −0.166 | 0.0064 |
| VASP | r2scan+rvv10 (spin) | 500 | Si3O6 | 12.652 | 13 | −88.07432 |  | 0.0494 |
| VASP | r2scan+rvv10 | 600 | Si3O6 | 12.206 | 7 | −88.09408 | −0.076 | 0.0245 |
| VASP | r2scan+rvv10 | 600 | Si3O6 | 12.206 | 27 | −88.09413 | −0.070 | 0.0245 |
| VASP | r2scan+rvv10 (spin) | 500 | Ti4O8 | 10.222 | 16 | −146.40333 |  | 0.0331 |
| VASP | r2scan+rvv10 | 600 | Ti4O8 | 10.145 | 12 | −146.45188 | 0.024 | 0.0082 |
| VASP | r2scan+rvv10 | 600 | Ti4O8 | 10.145 | 39 | −146.45347 | 0.033 | 0.0082 |
| VASP | r2scan+rvv10 (spin) | 500 | Ti2O4 | 10.403 | 15 | −73.14892 |  | 0.0108 |
| VASP | r2scan+rvv10 | 600 | Ti2O4 | 10.331 | 12 | −73.17050 | 0.100 | 0.0048 |
| VASP | r2scan+rvv10 | 600 | Ti2O4 | 10.331 | 42 | −73.17343 | 0.074 | 0.0068 |
| VASP | r2scan+rvv10 | 600 | S1H2 | 650.000 | 1 | −14.82476 | −0.001 | 0.0001 |
| VASP | r2scan+rvv10 | 600 | S1H2 | 650.000 | 1 | −14.82476 | −0.001 | 0.0002 |
| VASP | r2scan+rvv10 | 600 | O1H2 | 650.000 | 1 | −15.06426 | −0.002 | 0.0012 |
| VASP | r2scan+rvv10 | 600 | O1H2 | 650.000 | 1 | −15.06427 | −0.002 | 0.0012 |
